# Carrier masses: BaEuZnBr6, polymorph S326

The nominal charges in BaEuZnBr6 are Ba +2, Eu +2, Zn +2 and Br -1.

Conditions
Spin–orbit coupling is left out, though it's strong in the open f shell of Eu. So the moments are of spin alone, and wherever f states carry the current these values may be off by far more than their error bars.

Band edges (VASP, r²SCAN+U without spin–orbit coupling; interpolated by BoltzTraP2)
| State | Share that it stands for at 300 K | k-points | Valence top (eV) | Conduction bottom (eV) | Gap (eV) | Fit's miss at held-out points (meV) |
| --- | --- | --- | --- | --- | --- | --- |
| S326 | 1.00 | 116 | 2.235 | 5.029 | 2.794 | 0.2 |

Spins
U − J is 5.3 eV on Eu f, as fixed by matching HSE06's gap in this compound. The moments were started opposed, as in the lowest of the calculated orders, and the cell ended with 0.0 μB. That state is kept at every temperature.

Effective masses at 300 K and a net doping of 10¹⁷ per cm³, in mₑ (BoltzTraP2; the conductivity mass is the harmonic mean of three perpendicular axes; k and [u v w], a lattice direction within 8°, refer to the cell that was run, which may be oblique and unlike the conventional one, and directions in round brackets are Cartesian in its frame; ± is the largest change with a tenth of the k-points left out)
| State | Carriers | Edge's character in the run that relaxed the cell | Edge at k | Valleys there, with spin | Band's width (eV) | Conductivity mass | Lightest | Heaviest | Density-of-states mass |
| --- | --- | --- | --- | --- | --- | --- | --- | --- | --- |
| S326 | holes | Eu f | (0, 0.5, 0.5) | 2 | 0.01 | over 30 | over 30 along [0 0 1] | over 30 along [1 0 0] | flat |
| S326 | electrons | not calculated for these bands | (0, 0, 0) | 2 | 0.57 | 0.694 ± 0.003 | 0.62 along [−1 0 1] | 0.89 along [2 0 1] | 0.64 |

The undoped crystal, with the gap for atoms at rest as these bands have it
| State | T (K) | Gap (eV) | N_c (per cm³) | N_v (per cm³) | Carriers of each kind (per cm³) |
| --- | --- | --- | --- | --- | --- |
| S326 | 300 | 2.79 | 1.3×10¹⁹ | 9.2×10²¹ | 0.0012 |
| S326 | 600 | 2.79 | 4.6×10¹⁹ | 1.5×10²² | 1.5×10⁹ |
| S326 | 900 | 2.79 | 1.2×10²⁰ | 1.7×10²² | 2.2×10¹³ |

The doped crystal at 300 K with one time between collisions (none for a conductivity mass over 3, and no Hall factor across an axis with such a mass)
| State | Carriers | Hall factor at 10¹⁷, for a field along the lightest, middle and heaviest axes |
| --- | --- | --- |
| S326 | electrons | 1.02, 1.02, 1.01 |

No mobility from the Boltzmann equation
For holes and electrons: Moments that heat has disordered would scatter the carriers and change their bands, which this calculation leaves out.

Wall time and hardware
VASP, r²SCAN+U, the density and the bands at 116 k-points, with their fit; 18 atoms; 1885 s on 60 CPUs (Intel Xeon)
BoltzTraP2, four fits of the bands with their transport sums; 18 atoms; 13 s on 4 CPUs (AMD EPYC)
BoltzTraP2, one fit with the sums for the Hall factor; 18 atoms; 14 s on 16 CPUs (AMD EPYC)
